# More states and competing phases in DFT: Ca9Ge4Kr5O27

DFT here is VASP in r²SCAN+rVV10.

S71, as DFT relaxed it:
P1; a 5.800, b 8.277, c 17.266, α 77.0, β 89.3, γ 88.7
Ca 0.086 0.944 0.769
Ca 0.847 0.731 0.612
Ca 0.521 0.081 0.663
Ca 0.915 0.112 0.494
Ca 0.780 0.279 0.830
Ca 0.308 0.505 0.720
Ca 0.367 0.432 0.524
Ca 0.194 0.595 0.923
Ca 0.722 0.891 0.948
Ge 0.661 0.723 0.801
Ge 0.942 0.295 0.627
Ge 0.356 0.822 0.576
Ge 0.270 0.183 0.864
Kr 0.715 0.405 0.003
Kr 0.696 0.950 0.139
Kr 0.629 0.698 0.381
Kr 0.217 0.260 0.113
Kr 0.729 0.468 0.207
O 0.224 0.791 0.046
O 0.255 0.809 0.676
O 0.702 0.286 0.565
O 0.352 0.193 0.763
O 0.888 0.734 0.867
O 0.416 0.788 0.848
O 0.019 0.017 0.352
O 0.214 0.312 0.417
O 0.756 0.858 0.715
O 0.159 0.766 0.245
O 0.519 0.131 0.921
O 0.639 0.528 0.780
O 0.227 0.630 0.239
O 0.594 0.955 0.552
O 0.108 0.865 0.518
O 0.498 0.124 0.354
O 0.412 0.713 0.023
O 0.154 0.389 0.858
O 0.618 0.213 0.383
O 0.048 0.411 0.434
O 0.028 0.720 0.030
O 0.493 0.623 0.587
O 0.052 0.491 0.623
O 0.027 0.056 0.887
O 0.851 0.187 0.720
O 0.171 0.189 0.589
O 0.991 0.084 0.283
Ca has 5 to 7 O at 2.19–2.73 Å (uncounted ones from 2.76); Ge has 4 O at 1.74–1.80 Å; O–O contacts of 1.21–1.35 Å.

The relaxation of S71 on the coarser k-mesh, printed by the script:
step   energy/eV  volume/Å³  force/(eV/Å)  pressure/GPa  cycles
   1  -457.25254    889.061        0.4995         0.249      54
   2  -457.26041    875.175        0.5283         0.502      19
   3  -457.31194    868.088        0.3778         0.339      17
   4  -457.32714    859.977        0.1774         0.027      15
   5  -457.34772    857.577        0.0985        -0.001      16
   6  -457.35758    853.916        0.1374        -0.056      17
   7  -457.37149     846.24        0.1586         0.051      18
   8  -457.38762    839.005        0.2269         0.087      18
   9  -457.40411    831.159        0.2427         0.115      18
  10  -457.42058    825.707        0.1979         0.069      18
  11  -457.43479    818.595         0.254         0.081      18
  12  -457.44791    813.795        0.2835         0.037      18
  13  -457.46002    808.288        0.2758         0.049      18
  14  -457.47184    803.426        0.1998         -0.01      18
  15  -457.47964    800.809        0.3243        -0.133      16
  16  -457.46671    793.984        0.4703         0.089      18
  17  -457.48903    799.634        0.1033         0.001      19
  18  -457.49139    801.416        0.1544         0.067      13
  19  -457.49039    801.416        0.1545         0.014      44
  20  -457.47884    788.874        0.1582         0.347      19
  21  -457.49152    802.644        0.1895        -0.079      20
  22  -457.49207    800.319        0.1204         0.032      11
  23  -457.49528    801.083         0.133         0.055      13
  24  -457.49793    802.573        0.1182          0.02      13
  25  -457.50012    803.759          0.13        -0.023      14
  26  -457.50107    804.946        0.0838         0.008      13
  27  -457.50224    808.583        0.1181        -0.032      13
  28  -457.50271    807.338        0.0213        -0.034      13

VASP's OSZICAR for S71, on the final 4×3×2 k-mesh:
       N       E                     dE             d eps       ncg     rms          rms(c)
DAV:   1     0.838865384229E+04    0.83887E+04   -0.14033E+05 17450   0.314E+03
DAV:   2     0.195265896526E+04   -0.64360E+04   -0.60752E+04 15060   0.133E+03
DAV:   3    -0.182053132310E+03   -0.21347E+04   -0.20230E+04 18470   0.511E+02
DAV:   4    -0.579556982520E+03   -0.39750E+03   -0.38320E+03 20865   0.263E+02
DAV:   5    -0.623774924935E+03   -0.44218E+02   -0.42923E+02 21720   0.965E+01
DAV:   6    -0.628241812180E+03   -0.44669E+01   -0.44023E+01 22690   0.284E+01    0.726E+01
DAV:   7    -0.473469950334E+03    0.15477E+03   -0.65816E+01 21100   0.575E+01    0.492E+01
DAV:   8    -0.462049869401E+03    0.11420E+02   -0.48494E+01 22320   0.332E+01    0.409E+01
DAV:   9    -0.459372684288E+03    0.26772E+01   -0.28724E+01 23890   0.239E+01    0.358E+01
DAV:  10    -0.459236503826E+03    0.13618E+00   -0.57226E+00 21920   0.106E+01    0.304E+01
DAV:  11    -0.459575467061E+03   -0.33896E+00   -0.19993E+00 20010   0.710E+00    0.247E+01
DAV:  12    -0.460774920540E+03   -0.11995E+01   -0.17566E+01 20880   0.173E+01    0.310E+01
DAV:  13    -0.460124766532E+03    0.65015E+00   -0.29176E+00 20385   0.700E+00    0.210E+01
DAV:  14    -0.459227103238E+03    0.89766E+00   -0.13296E+00 20010   0.425E+00    0.172E+01
DAV:  15    -0.457581788440E+03    0.16453E+01   -0.52622E+00 20805   0.901E+00    0.597E+00
DAV:  16    -0.458017700227E+03   -0.43591E+00   -0.87667E-01 19510   0.344E+00    0.481E+00
DAV:  17    -0.458252820349E+03   -0.23512E+00   -0.29435E-01 20840   0.176E+00    0.380E+00
DAV:  18    -0.458210030516E+03    0.42790E-01   -0.10352E-01 20410   0.119E+00    0.292E+00
DAV:  19    -0.457831459070E+03    0.37857E+00   -0.31928E-01 19800   0.348E+00    0.235E+00
DAV:  20    -0.457715171198E+03    0.11629E+00   -0.21172E-01 20320   0.221E+00    0.271E+00
DAV:  21    -0.457693425950E+03    0.21745E-01   -0.79493E-02 20870   0.134E+00    0.248E+00
DAV:  22    -0.457642844536E+03    0.50581E-01   -0.29680E-02 21190   0.117E+00    0.195E+00
DAV:  23    -0.457572666023E+03    0.70179E-01   -0.85957E-02 21140   0.207E+00    0.139E+00
DAV:  24    -0.457557779647E+03    0.14886E-01   -0.78512E-02 21580   0.112E+00    0.926E-01
DAV:  25    -0.457543399230E+03    0.14380E-01   -0.18372E-02 21670   0.625E-01    0.695E-01
DAV:  26    -0.457535027345E+03    0.83719E-02   -0.60132E-03 21330   0.388E-01    0.589E-01
DAV:  27    -0.457522984032E+03    0.12043E-01   -0.81990E-03 19880   0.430E-01    0.405E-01
DAV:  28    -0.457516405248E+03    0.65788E-02   -0.89969E-03 20390   0.375E-01    0.315E-01
DAV:  29    -0.457514352027E+03    0.20532E-02   -0.39335E-03 21540   0.230E-01    0.205E-01
DAV:  30    -0.457513510066E+03    0.84196E-03   -0.11710E-03 20480   0.140E-01    0.136E-01
DAV:  31    -0.457513307965E+03    0.20210E-03   -0.51800E-04 17650   0.102E-01    0.100E-01
DAV:  32    -0.457513109068E+03    0.19890E-03   -0.37784E-04 17510   0.823E-02    0.639E-02
DAV:  33    -0.457513022469E+03    0.86599E-04   -0.30246E-04 17300   0.656E-02    0.316E-02
DAV:  34    -0.457513007797E+03    0.14672E-04   -0.83642E-05 16570   0.370E-02    0.171E-02
DAV:  35    -0.457513006077E+03    0.17200E-05   -0.19669E-05 12530   0.210E-02
   1 F= -.45751301E+03 E0= -.45751301E+03  d E =-.455326E-35  mag=     8.0009

S24, as DFT relaxed it:
P1; a 5.772, b 8.276, c 17.818, α 86.5, β 89.3, γ 88.4
Ca 0.593 0.932 0.750
Ca 0.837 0.238 0.602
Ca 0.161 0.858 0.650
Ca 0.773 0.926 0.490
Ca 0.897 0.560 0.808
Ca 0.373 0.402 0.702
Ca 0.323 0.590 0.518
Ca 0.476 0.191 0.894
Ca 0.944 0.875 0.920
Ge 0.019 0.133 0.781
Ge 0.742 0.666 0.616
Ge 0.331 0.168 0.567
Ge 0.404 0.635 0.840
Kr 0.883 0.352 0.005
Kr 0.973 0.343 0.226
Kr 0.971 0.744 0.110
Kr 0.482 0.052 0.175
Kr 0.008 0.915 0.322
O 0.422 0.921 0.005
O 0.428 0.124 0.662
O 0.985 0.713 0.557
O 0.323 0.685 0.745
O 0.791 0.084 0.845
O 0.264 0.037 0.823
O 0.039 0.512 0.408
O 0.456 0.795 0.422
O 0.924 0.051 0.699
O 0.448 0.606 0.218
O 0.153 0.649 0.895
O 0.046 0.340 0.763
O 0.568 0.644 0.269
O 0.094 0.050 0.545
O 0.582 0.160 0.512
O 0.544 0.179 0.348
O 0.239 0.022 0.988
O 0.525 0.434 0.833
O 0.422 0.298 0.356
O 0.627 0.684 0.432
O 0.624 0.997 0.993
O 0.192 0.362 0.577
O 0.633 0.473 0.610
O 0.645 0.749 0.862
O 0.830 0.717 0.704
O 0.514 0.795 0.581
O 0.899 0.406 0.421
Ca has 5 to 7 O at 2.19–2.74 Å (uncounted ones from 2.75); Ge has 4 O at 1.74–1.80 Å; O–O contacts of 1.21–1.35 Å.

The relaxation of S24 on the coarser k-mesh, printed by the script:
step   energy/eV  volume/Å³  force/(eV/Å)  pressure/GPa  cycles
   1  -457.37086    872.101        0.4921         0.216      29
   2  -457.38848    858.946        0.5052         0.453      19
   3  -457.43296    848.722        0.3027         0.317      21
   4  -457.44823    850.503        0.1669        -0.062      12
   5  -457.45059    849.224        0.2047        -0.002      13
   6  -457.45368    850.556        0.0803         0.032      13
   7   -457.4546     852.25        0.0526        -0.195      17
   8  -457.45014    846.338        0.2187         0.024      16
   9  -457.45533      847.3        0.0841         0.005      14
  10  -457.45616     847.56        0.0699         0.014      14
  11  -457.45672    848.439        0.0522         0.017      13
  12  -457.45761    849.195        0.0242        -0.001      13

VASP's OSZICAR for S24, on the final 4×3×2 k-mesh:
       N       E                     dE             d eps       ncg     rms          rms(c)
DAV:   1     0.875982719602E+04    0.87598E+04   -0.13503E+05 16616   0.307E+03
DAV:   2     0.206230870854E+04   -0.66975E+04   -0.63667E+04 14976   0.126E+03
DAV:   3    -0.146219452245E+03   -0.22085E+04   -0.20899E+04 18488   0.515E+02
DAV:   4    -0.576215796613E+03   -0.43000E+03   -0.41203E+03 20872   0.267E+02
DAV:   5    -0.623074395449E+03   -0.46859E+02   -0.45237E+02 21440   0.100E+02
DAV:   6    -0.628037683270E+03   -0.49633E+01   -0.48751E+01 22472   0.295E+01    0.743E+01
DAV:   7    -0.472811318139E+03    0.15523E+03   -0.53653E+01 21272   0.575E+01    0.498E+01
DAV:   8    -0.461898547709E+03    0.10913E+02   -0.63575E+01 22744   0.319E+01    0.415E+01
DAV:   9    -0.458467238215E+03    0.34313E+01   -0.25122E+01 23408   0.221E+01    0.352E+01
DAV:  10    -0.459362794633E+03   -0.89556E+00   -0.43339E+00 21040   0.101E+01    0.308E+01
DAV:  11    -0.458735143244E+03    0.62765E+00   -0.34324E+00 19504   0.112E+01    0.104E+01
DAV:  12    -0.458421835780E+03    0.31331E+00   -0.17938E+00 21664   0.673E+00    0.349E+00
DAV:  13    -0.458244544585E+03    0.17729E+00   -0.29391E-01 22592   0.299E+00    0.242E+00
DAV:  14    -0.458124607707E+03    0.11994E+00   -0.10671E-01 22880   0.146E+00    0.168E+00
DAV:  15    -0.457827786471E+03    0.29682E+00   -0.17968E-01 20072   0.287E+00    0.111E+00
DAV:  16    -0.457671111888E+03    0.15667E+00   -0.20846E-01 20976   0.226E+00    0.755E-01
DAV:  17    -0.457522367910E+03    0.14874E+00   -0.15547E-01 20880   0.264E+00    0.589E-01
DAV:  18    -0.457495996876E+03    0.26371E-01   -0.10294E-01 21504   0.128E+00    0.571E-01
DAV:  19    -0.457486170662E+03    0.98262E-02   -0.24848E-02 20776   0.750E-01    0.416E-01
DAV:  20    -0.457469691686E+03    0.16479E-01   -0.18614E-02 20712   0.877E-01    0.341E-01
DAV:  21    -0.457466919502E+03    0.27722E-02   -0.15904E-02 21176   0.523E-01    0.190E-01
DAV:  22    -0.457466377648E+03    0.54185E-03   -0.63516E-03 21232   0.354E-01    0.160E-01
DAV:  23    -0.457466022884E+03    0.35476E-03   -0.17066E-03 20624   0.183E-01    0.981E-02
DAV:  24    -0.457466020145E+03    0.27388E-05   -0.61462E-04 18680   0.138E-01    0.628E-02
DAV:  25    -0.457466019130E+03    0.10144E-05   -0.30293E-04 16816   0.729E-02    0.423E-02
DAV:  26    -0.457465991781E+03    0.27350E-04   -0.11306E-04 15752   0.626E-02    0.302E-02
DAV:  27    -0.457465999419E+03   -0.76383E-05   -0.37928E-05 12112   0.307E-02
   1 F= -.45746600E+03 E0= -.45746600E+03  d E =-.594240E-36  mag=     7.9998

S19, as DFT relaxed it:
P1; a 5.776, b 8.309, c 17.199, α 93.8, β 94.9, γ 91.4
Ca 0.499 0.081 0.239
Ca 0.779 0.818 0.392
Ca 0.091 0.186 0.344
Ca 0.747 0.158 0.510
Ca 0.788 0.438 0.180
Ca 0.291 0.627 0.288
Ca 0.280 0.491 0.480
Ca 0.352 0.782 0.088
Ca 0.808 0.093 0.063
Ge 0.919 0.871 0.208
Ge 0.679 0.387 0.380
Ge 0.282 0.897 0.429
Ge 0.287 0.354 0.146
Kr 0.791 0.617 0.988
Kr 0.762 0.108 0.840
Kr 0.273 0.389 0.908
Kr 0.712 0.811 0.661
Kr 0.245 0.784 0.809
O 0.276 0.027 0.974
O 0.359 0.914 0.331
O 0.936 0.357 0.441
O 0.229 0.332 0.245
O 0.676 0.904 0.141
O 0.157 0.949 0.164
O 0.057 0.146 0.634
O 0.767 0.509 0.789
O 0.845 0.980 0.292
O 0.600 0.414 0.575
O 0.523 0.234 0.124
O 0.941 0.671 0.230
O 0.449 0.299 0.587
O 0.049 0.022 0.451
O 0.546 0.921 0.486
O 0.203 0.616 0.614
O 0.095 0.935 0.992
O 0.021 0.323 0.090
O 0.122 0.499 0.644
O 0.207 0.048 0.645
O 0.478 0.950 0.986
O 0.139 0.702 0.419
O 0.571 0.581 0.385
O 0.408 0.556 0.152
O 0.744 0.310 0.288
O 0.460 0.269 0.417
O 0.592 0.456 0.751
Ca has 5 to 7 O at 2.20–2.72 Å (uncounted ones from 2.78); Ge has 4 O at 1.74–1.80 Å; O–O contacts of 1.21–1.35 Å.

The relaxation of S19 on the coarser k-mesh, printed by the script:
step   energy/eV  volume/Å³  force/(eV/Å)  pressure/GPa  cycles
   1  -457.40419    850.496        0.4684         0.218       5
   2  -457.42349    837.344        0.4989         0.496      19
   3   -457.4717    826.625        0.3243          0.28      20
   4  -457.48355    827.977        0.2917        -0.044      13
   5  -457.47939    824.617         0.281        -0.039      17
   6  -457.49339    824.828        0.1532        -0.006      16
   7   -457.4948    821.275        0.0785         0.055      16
   8  -457.49802    820.823        0.1353         0.022      13
   9  -457.50109     822.45        0.3078        -0.253      11
  10   -457.4783    815.889        1.4348         -0.17      18
  11  -457.50257    818.508        0.0991          0.06      13
  12  -457.50561    818.446         0.227          0.02      14
  13  -457.50841    818.705        0.4232         0.021      13
  14  -457.51248    820.013        0.2777         0.007      13
  15  -457.51873    822.979         0.423        -0.106      13
  16  -457.52532    826.664        0.3608        -0.085      13
  17  -457.52931    825.612        0.2168        -0.085      13
  18  -457.52937    824.276        0.7155        -0.165      16
  19  -457.52672    820.237        0.2962        -0.028      16
  20  -457.53509    820.887        0.3838        -0.004      12
  21  -457.53529    819.266        0.4612        -0.024      13
  22  -457.53883     818.22        0.1848        -0.034      13
  23  -457.53863    818.221        0.1835        -0.085      40
  24   -457.5271    805.854        0.2057         0.264      19
  25  -457.54088    816.103        0.1297        -0.007      19
  26  -457.54166    817.567        0.0949         0.022      14
  27  -457.54329    820.322        0.0269        -0.038      16

VASP's OSZICAR for S19, on the final 4×3×2 k-mesh:
       N       E                     dE             d eps       ncg     rms          rms(c)
DAV:   1     0.836188512909E+04    0.83619E+04   -0.14027E+05 17445   0.311E+03
DAV:   2     0.193727363971E+04   -0.64246E+04   -0.60732E+04 15070   0.132E+03
DAV:   3    -0.184138010695E+03   -0.21214E+04   -0.20099E+04 18540   0.507E+02
DAV:   4    -0.579481120477E+03   -0.39534E+03   -0.38099E+03 20900   0.262E+02
DAV:   5    -0.623133466322E+03   -0.43652E+02   -0.42364E+02 21710   0.963E+01
DAV:   6    -0.627397717165E+03   -0.42643E+01   -0.42050E+01 22660   0.278E+01    0.722E+01
DAV:   7    -0.473619599096E+03    0.15378E+03   -0.53846E+01 20950   0.577E+01    0.489E+01
DAV:   8    -0.461898766534E+03    0.11721E+02   -0.59884E+01 22840   0.336E+01    0.425E+01
DAV:   9    -0.459159600938E+03    0.27392E+01   -0.38916E+01 24040   0.254E+01    0.360E+01
DAV:  10    -0.459946651748E+03   -0.78705E+00   -0.42815E+00 19250   0.953E+00    0.359E+01
DAV:  11    -0.459765695585E+03    0.18096E+00   -0.19876E-01 23210   0.223E+00    0.349E+01
DAV:  12    -0.459584521168E+03    0.18117E+00   -0.14412E+01 19930   0.208E+01    0.283E+01
DAV:  13    -0.459261816283E+03    0.32270E+00   -0.30161E+00 22050   0.832E+00    0.296E+01
DAV:  14    -0.458743095955E+03    0.51872E+00   -0.96659E+00 20890   0.710E+00    0.289E+01
DAV:  15    -0.458974194413E+03   -0.23110E+00   -0.85792E-01 19860   0.529E+00    0.269E+01
DAV:  16    -0.458890461890E+03    0.83733E-01   -0.67942E-01 21330   0.422E+00    0.233E+01
DAV:  17    -0.458620736322E+03    0.26973E+00   -0.65215E-01 22630   0.531E+00    0.186E+01
DAV:  18    -0.458349882772E+03    0.27085E+00   -0.56435E-01 21950   0.635E+00    0.113E+01
DAV:  19    -0.458062164092E+03    0.28772E+00   -0.10763E+00 21500   0.723E+00    0.434E+00
DAV:  20    -0.458006709957E+03    0.55454E-01   -0.26650E-01 22130   0.226E+00    0.390E+00
DAV:  21    -0.458012985967E+03   -0.62760E-02   -0.26144E-02 22280   0.792E-01    0.414E+00
DAV:  22    -0.457928905619E+03    0.84080E-01   -0.24805E-02 21750   0.125E+00    0.347E+00
DAV:  23    -0.457741023316E+03    0.18788E+00   -0.17066E-01 20930   0.283E+00    0.208E+00
DAV:  24    -0.457669526402E+03    0.71497E-01   -0.16436E-01 21980   0.249E+00    0.320E+00
DAV:  25    -0.457622196131E+03    0.47330E-01   -0.91976E-02 21080   0.152E+00    0.286E+00
DAV:  26    -0.457579196954E+03    0.42999E-01   -0.79809E-02 20760   0.168E+00    0.198E+00
DAV:  27    -0.457560165812E+03    0.19031E-01   -0.51615E-02 21540   0.135E+00    0.156E+00
DAV:  28    -0.457556789520E+03    0.33763E-02   -0.20612E-02 20710   0.655E-01    0.130E+00
DAV:  29    -0.457556017893E+03    0.77163E-03   -0.36971E-03 21430   0.259E-01    0.122E+00
DAV:  30    -0.457554141709E+03    0.18762E-02   -0.23681E-03 19530   0.298E-01    0.748E-01
DAV:  31    -0.457553035701E+03    0.11060E-02   -0.79330E-03 20170   0.552E-01    0.374E-01
DAV:  32    -0.457553229235E+03   -0.19353E-03   -0.21091E-03 21310   0.346E-01    0.206E-01
DAV:  33    -0.457553317831E+03   -0.88596E-04   -0.54116E-04 20240   0.101E-01    0.191E-01
DAV:  34    -0.457553269081E+03    0.48751E-04   -0.19991E-04 17760   0.763E-02    0.116E-01
DAV:  35    -0.457553288308E+03   -0.19227E-04   -0.16899E-04 17340   0.650E-02    0.730E-02
DAV:  36    -0.457553291363E+03   -0.30555E-05   -0.56959E-05 15980   0.402E-02
   1 F= -.45755329E+03 E0= -.45755329E+03  d E =-.103630E-38  mag=     7.9990

S10, as DFT relaxed it:
P1; a 5.775, b 8.271, c 17.398, α 92.4, β 91.5, γ 91.7
Ca 0.953 0.897 0.249
Ca 0.722 0.197 0.402
Ca 0.393 0.819 0.351
Ca 0.794 0.879 0.515
Ca 0.642 0.525 0.187
Ca 0.174 0.363 0.296
Ca 0.245 0.544 0.484
Ca 0.061 0.165 0.099
Ca 0.574 0.854 0.081
Ge 0.527 0.098 0.217
Ge 0.815 0.625 0.384
Ge 0.233 0.124 0.436
Ge 0.130 0.604 0.156
Kr 0.076 0.411 0.953
Kr 0.092 0.974 0.844
Kr 0.587 0.694 0.903
Kr 0.092 0.553 0.751
Kr 0.587 0.260 0.798
O 0.586 0.159 0.998
O 0.126 0.083 0.338
O 0.579 0.668 0.444
O 0.216 0.649 0.254
O 0.761 0.054 0.157
O 0.285 0.997 0.171
O 0.504 0.438 0.602
O 0.936 0.058 0.658
O 0.625 0.016 0.302
O 0.112 0.732 0.585
O 0.889 0.721 0.132
O 0.489 0.304 0.232
O 0.940 0.624 0.570
O 0.471 0.005 0.459
O 0.988 0.114 0.492
O 0.543 0.826 0.638
O 0.769 0.062 0.997
O 0.376 0.621 0.100
O 0.426 0.918 0.675
O 0.645 0.335 0.590
O 0.389 0.078 0.016
O 0.370 0.318 0.425
O 0.924 0.432 0.390
O 0.007 0.403 0.163
O 0.716 0.680 0.294
O 0.046 0.753 0.420
O 0.069 0.173 0.665
Ca has 5 to 7 O at 2.19–2.72 Å (uncounted ones from 2.69); Ge has 4 O at 1.73–1.80 Å; O–O contacts of 1.21–1.35 Å.

The relaxation of S10 on the coarser k-mesh, printed by the script:
step   energy/eV  volume/Å³  force/(eV/Å)  pressure/GPa  cycles
   1  -457.41552    854.254        0.4914         0.239      35
   2  -457.43674    840.719        0.5145         0.537      19
   3  -457.49999    831.874        0.2492          0.14      19
   4  -457.50668    829.715        0.2748         -0.06      18
   5  -457.51628    829.466        0.2139        -0.022      12
   6  -457.52213    834.029        0.0813        -0.118      16
   7  -457.52861     830.32        0.0659          0.05      11
   8  -457.53104    828.687        0.0847        -0.009      14
   9  -457.53273    828.005         0.097        -0.024      13
  10  -457.53477    828.822         0.101        -0.041      13
  11  -457.53603    829.773        0.0406        -0.036      13
  12  -457.53645    829.711        0.0235         -0.01      13

VASP's OSZICAR for S10, on the final 4×3×2 k-mesh:
       N       E                     dE             d eps       ncg     rms          rms(c)
DAV:   1    -0.457547279146E+03   -0.45755E+03   -0.61665E-05 14925   0.339E-02    0.604E-03
DAV:   2    -0.457547279861E+03   -0.71501E-06   -0.61396E-06 11295   0.173E-02    0.590E-03
DAV:   3    -0.457547280038E+03   -0.17647E-06   -0.25160E-06 11295   0.929E-03    0.619E-03
DAV:   4    -0.457547280243E+03   -0.20506E-06   -0.14167E-06 10875   0.816E-03    0.701E-03
DAV:   5    -0.457547279982E+03    0.26038E-06   -0.10586E-06 10530   0.115E-02
   1 F= -.45754728E+03 E0= -.45754728E+03  d E =-.686494E-13  mag=     8.0000

Ca3GeO5, as DFT relaxed it:
P63mc; a 7.319, b 7.319, c 5.494, α 90.0, β 90.0, γ 120.0
Ca 6c 0.149 0.851 0.231
Ge 2b 0.333 0.667 0.766
O 6c 0.203 0.797 0.659
O 2a 0.000 0.000 0.472
O 2b 0.333 0.667 0.091
Ca has 6 O at 2.30–2.46 Å; Ge has 4 O at 1.76–1.78 Å.

The relaxation of Ca3GeO5 on the coarser k-mesh, printed by the script:
step   energy/eV  volume/Å³  force/(eV/Å)  pressure/GPa  cycles
   1  -207.05989    257.675        0.1567        -0.677      10
   2  -207.07792    255.014         0.023        -0.019      11
   3   -207.0779    254.874        0.0015         0.093      12

VASP's OSZICAR for Ca3GeO5, on the final 4×4×4 k-mesh:
       N       E                     dE             d eps       ncg     rms          rms(c)
DAV:   1    -0.207077203690E+03   -0.20708E+03   -0.38855E+00  3512   0.177E+01    0.282E+00
DAV:   2    -0.207080984251E+03   -0.37806E-02   -0.40173E-01  4536   0.574E+00    0.290E+00
DAV:   3    -0.207079353819E+03    0.16304E-02   -0.22083E-02  4072   0.117E+00    0.230E+00
DAV:   4    -0.207078632781E+03    0.72104E-03   -0.72876E-03  4040   0.843E-01    0.793E-01
DAV:   5    -0.207078446266E+03    0.18651E-03   -0.43633E-03  4456   0.453E-01    0.117E-01
DAV:   6    -0.207078469748E+03   -0.23483E-04   -0.70081E-04  4240   0.221E-01    0.732E-02
DAV:   7    -0.207078477531E+03   -0.77827E-05   -0.53736E-05  3912   0.526E-02    0.634E-02
DAV:   8    -0.207078483219E+03   -0.56875E-05   -0.74367E-06  2072   0.257E-02    0.132E-02
DAV:   9    -0.207078483511E+03   -0.29290E-06   -0.84279E-06  2128   0.217E-02
   1 F= -.20707848E+03 E0= -.20707848E+03  d E =-.363981E-27

Ca5Ge3O11, as DFT relaxed it:
P-1; a 6.923, b 6.962, c 10.983, α 85.7, β 84.5, γ 77.5
Ca 2i 0.999 0.039 0.243
Ca 2i 0.070 0.448 0.751
Ca 2i 0.459 0.100 0.770
Ca 2i 0.284 0.701 0.007
Ca 2i 0.315 0.671 0.489
Ge 2i 0.206 0.217 0.016
Ge 2i 0.199 0.179 0.463
Ge 2i 0.463 0.421 0.267
O 2i 0.169 0.153 0.622
O 2i 0.123 0.157 0.878
O 2i 0.376 0.333 0.423
O 2i 0.609 0.215 0.201
O 2i 0.023 0.709 0.603
O 2i 0.254 0.576 0.215
O 2i 0.718 0.037 0.616
O 2i 0.010 0.679 0.893
O 2i 0.709 0.004 0.898
O 2i 0.377 0.361 0.960
O 2i 0.402 0.431 0.669
Ca has 6 O at 2.24–2.65 Å; Ge has 4 O at 1.73–1.87 Å.

The relaxation of Ca5Ge3O11 on the coarser k-mesh, printed by the script:
step   energy/eV  volume/Å³  force/(eV/Å)  pressure/GPa  cycles
   1  -429.43053    520.423        0.2361        -0.773      10
   2  -429.47089     512.78        0.0715        -0.089      11
   3  -429.47581    511.872        0.0345         0.197      13
   4  -429.47923    512.551        0.0271         0.145      15
   5  -429.47887     513.54        0.0144        -0.145      13

VASP's OSZICAR for Ca5Ge3O11, on the final 4×4×2 k-mesh:
       N       E                     dE             d eps       ncg     rms          rms(c)
DAV:   1    -0.429454210770E+03   -0.42945E+03   -0.78127E+00 12088   0.200E+01    0.609E+00
DAV:   2    -0.429513632335E+03   -0.59422E-01   -0.91866E-01 14048   0.561E+00    0.380E+00
DAV:   3    -0.429508686414E+03    0.49459E-02   -0.13326E-01 15472   0.264E+00    0.250E+00
DAV:   4    -0.429510495860E+03   -0.18094E-02   -0.25661E-02 15112   0.121E+00    0.529E-01
DAV:   5    -0.429509397463E+03    0.10984E-02   -0.10596E-02 14592   0.878E-01    0.250E-01
DAV:   6    -0.429509443230E+03   -0.45767E-04   -0.14914E-03 13504   0.209E-01    0.170E-01
DAV:   7    -0.429509421685E+03    0.21545E-04   -0.27331E-04 15000   0.127E-01    0.103E-01
DAV:   8    -0.429509398228E+03    0.23457E-04   -0.15957E-04 12264   0.656E-02    0.833E-02
DAV:   9    -0.429509361346E+03    0.36882E-04   -0.64905E-05  9592   0.678E-02    0.305E-02
DAV:  10    -0.429509357984E+03    0.33625E-05   -0.46712E-05  9032   0.451E-02
   1 F= -.42950936E+03 E0= -.42950936E+03  d E =-.103088E-16

Ca5Ge2O10, as DFT relaxed it:
P-1; a 5.878, b 6.007, c 6.865, α 106.2, β 96.2, γ 100.9
Ca 1c 0.000 0.500 0.000
Ca 2i 0.114 0.791 0.600
Ca 2i 0.641 0.833 0.841
Ge 2i 0.418 0.295 0.680
O 2i 0.973 0.119 0.035
O 2i 0.411 0.097 0.826
O 2i 0.238 0.102 0.449
O 2i 0.267 0.525 0.766
O 2i 0.713 0.434 0.683
Ca has 6 or 7 O at 2.27–2.54 Å; Ge has 4 O at 1.75–1.78 Å; O–O contacts of 1.49 Å.

The relaxation of Ca5Ge2O10 on the coarser k-mesh, printed by the script:
step   energy/eV  volume/Å³  force/(eV/Å)  pressure/GPa  cycles
   1  -188.69463    226.689        0.3935         0.325      10
   2  -188.71674    225.059        0.0283        -0.037      11
   3  -188.71719    225.277        0.0179        -0.007      12

VASP's OSZICAR for Ca5Ge2O10, on the final 4×4×4 k-mesh:
       N       E                     dE             d eps       ncg     rms          rms(c)
DAV:   1    -0.188703879916E+03   -0.18870E+03   -0.40691E+00  9256   0.197E+01    0.227E+00
DAV:   2    -0.188717383740E+03   -0.13504E-01   -0.41884E-01 12792   0.602E+00    0.265E+00
DAV:   3    -0.188718472450E+03   -0.10887E-02   -0.18174E-02 10464   0.116E+00    0.205E+00
DAV:   4    -0.188717394696E+03    0.10778E-02   -0.12958E-02 11952   0.891E-01    0.948E-01
DAV:   5    -0.188717423282E+03   -0.28587E-04   -0.33003E-03 11152   0.478E-01    0.247E-01
DAV:   6    -0.188717341830E+03    0.81452E-04   -0.91778E-04 11872   0.281E-01    0.124E-01
DAV:   7    -0.188717345018E+03   -0.31879E-05   -0.12674E-04 12312   0.113E-01    0.710E-02
DAV:   8    -0.188717341664E+03    0.33537E-05   -0.17725E-05  7536   0.487E-02
   1 F= -.18871734E+03 E0= -.18871734E+03  d E =-.960043E-19

O, as DFT relaxed it:
C2/m; a 5.628, b 3.272, c 4.215, α 90.0, β 121.6, γ 90.0
O 4i 0.521 0.500 0.156
O–O contacts of 1.21 Å.

The relaxation of O on the coarser k-mesh, printed by the script:
step  energy/eV  volume/Å³  force/(eV/Å)  pressure/GPa  cycles
   1    -11.602     37.096        1.6861          -3.3      19
   2   -11.6032     36.359        1.6812        -3.323      12
   3   -11.6108     32.084        1.4125         -2.62      13
   4  -11.61164     31.813        1.3278         3.004      12
   5  -11.62405     36.474        0.3525        -0.935      14
   6  -11.62739     34.811        0.1658        -0.515      12
   7  -11.62689     31.366        0.0635          0.44      13
   8  -11.63092     33.064        0.2554        -0.515      13
   9  -11.63252     32.194          0.31        -0.506      11
  10  -11.63317      32.34        0.2846         0.635      12
  11  -11.63546     32.888        0.1296        -0.302      12
  12  -11.63578     32.996        0.1049        -0.259      11
  13  -11.63597     33.188        0.0408        -0.013      12
  14  -11.63599     33.132        0.0681        -0.212      12
  15  -11.63602     33.067        0.0033        -0.077      12

VASP's OSZICAR for O, on the final 13×12×9 k-mesh:
       N       E                     dE             d eps       ncg     rms          rms(c)
DAV:   1     0.924235187546E+02    0.92424E+02   -0.59968E+03 53452   0.733E+02
DAV:   2    -0.907791549631E+01   -0.10150E+03   -0.86574E+02 66642   0.289E+02
DAV:   3    -0.157691580353E+02   -0.66912E+01   -0.65895E+01 77135   0.691E+01
DAV:   4    -0.158821616989E+02   -0.11300E+00   -0.11291E+00 70098   0.115E+01
DAV:   5    -0.158847937027E+02   -0.26320E-02   -0.26316E-02 74327   0.192E+00
DAV:   6    -0.158848735420E+02   -0.79839E-04   -0.79832E-04 71868   0.349E-01    0.607E+00
DAV:   7    -0.115517171239E+02    0.43332E+01   -0.76151E-01 62070   0.124E+01    0.411E+00
DAV:   8    -0.116418191329E+02   -0.90102E-01   -0.29687E-01 72993   0.553E+00    0.193E+00
DAV:   9    -0.116138669820E+02    0.27952E-01   -0.87754E-02 82262   0.281E+00    0.983E-01
DAV:  10    -0.116348087841E+02   -0.20942E-01   -0.29323E-02 63256   0.196E+00    0.320E-01
DAV:  11    -0.116356508221E+02   -0.84204E-03   -0.21245E-03 70067   0.524E-01    0.127E-01
DAV:  12    -0.116357506184E+02   -0.99796E-04   -0.32597E-04 62289   0.226E-01    0.687E-02
DAV:  13    -0.116358714025E+02   -0.12078E-03   -0.10593E-04 60684   0.107E-01    0.123E-02
DAV:  14    -0.116358758479E+02   -0.44454E-05   -0.63748E-06 76452   0.201E-02    0.783E-03
DAV:  15    -0.116358775286E+02   -0.16807E-05   -0.58867E-06 61994   0.245E-02    0.395E-03
DAV:  16    -0.116358774535E+02    0.75158E-07   -0.82432E-07 63200   0.829E-03
   1 F= -.11635877E+02 E0= -.11635877E+02  d E =-.857000E-19  mag=     2.0000
